# A search under pressure: CuBPbBr7

DFT here is VASP in r²SCAN+rVV10.

S102 at 13 GPa, as DFT relaxed it:
P-1; a 6.226, b 7.811, c 9.107, α 74.1, β 88.1, γ 75.5
Cu 2i 0.729 0.104 0.973
B 2i 0.635 0.723 0.545
Pb 2i 0.140 0.452 0.770
Br 2i 0.759 0.455 0.574
Br 2i 0.385 0.756 0.681
Br 2i 0.868 0.832 0.593
Br 2i 0.017 0.069 0.798
Br 2i 0.236 0.598 0.036
Br 2i 0.475 0.161 0.670
Br 2i 0.652 0.824 0.952
Cu has 5 Br at 2.37–2.51 Å; B has 4 Br at 1.97–1.99 Å; Pb has 9 Br at 2.93–3.21 Å.

VASP's OSZICAR for S102 at 13 GPa, and the stress from its OUTCAR, to which the script adds a correction for the finite basis (the Pulay stress):
       N       E                     dE             d eps       ncg     rms          rms(c)
DAV:   1     0.187163446616E+04    0.18716E+04   -0.75172E+04 31232   0.191E+03
DAV:   2     0.832151448540E+02   -0.17884E+04   -0.16609E+04 33200   0.568E+02
DAV:   3    -0.335606589727E+03   -0.41882E+03   -0.39533E+03 41160   0.292E+02
DAV:   4    -0.375856088317E+03   -0.40249E+02   -0.39627E+02 43632   0.109E+02
DAV:   5    -0.377456731560E+03   -0.16006E+01   -0.15902E+01 44464   0.227E+01
DAV:   6    -0.377526616968E+03   -0.69885E-01   -0.69713E-01 41352   0.471E+00    0.171E+01
DAV:   7    -0.338786939829E+03    0.38740E+02   -0.34684E+01 38304   0.623E+01    0.218E+01
DAV:   8    -0.338981222578E+03   -0.19428E+00   -0.54154E+00 42288   0.181E+01    0.144E+01
DAV:   9    -0.338606377803E+03    0.37484E+00   -0.10688E+00 39504   0.181E+01    0.599E+00
DAV:  10    -0.338581258677E+03    0.25119E-01   -0.12482E+00 44000   0.595E+00    0.332E+00
DAV:  11    -0.338534608360E+03    0.46650E-01   -0.26134E-01 43872   0.756E+00    0.141E+00
DAV:  12    -0.338552821234E+03   -0.18213E-01   -0.11740E-01 39216   0.190E+00    0.616E-01
DAV:  13    -0.338551722965E+03    0.10983E-02   -0.16362E-02 43928   0.200E+00    0.392E-01
DAV:  14    -0.338553335720E+03   -0.16128E-02   -0.65906E-03 34392   0.760E-01    0.208E-01
DAV:  15    -0.338553536640E+03   -0.20092E-03   -0.31144E-03 47808   0.368E-01    0.833E-02
DAV:  16    -0.338553708582E+03   -0.17194E-03   -0.57363E-04 41168   0.278E-01    0.446E-02
DAV:  17    -0.338553724044E+03   -0.15462E-04   -0.19245E-04 39096   0.140E-01    0.181E-02
DAV:  18    -0.338553739046E+03   -0.15002E-04   -0.72396E-05 35216   0.498E-02    0.169E-02
DAV:  19    -0.338553740377E+03   -0.13315E-05   -0.56815E-06 16408   0.298E-02
   1 F= -.33855374E+03 E0= -.33854725E+03  d E =-.129849E-01  mag=     1.8235
  in kB     127.63013   128.39629   127.17421    -0.28890     0.00160     0.03497
  external pressure =      127.73 kB  Pullay stress =        0.00 kB

P1 at 13 GPa, as DFT relaxed it:
P-1; a 5.288, b 5.958, c 14.503, α 86.2, β 79.6, γ 66.6
Cu 2i 0.829 0.311 0.036
B 2i 0.573 0.998 0.637
Pb 2i 0.885 0.425 0.735
Br 2i 0.650 0.959 0.767
Br 2i 0.011 0.104 0.894
Br 2i 0.773 0.048 0.366
Br 2i 0.338 0.297 0.037
Br 2i 0.129 0.270 0.442
Br 2i 0.541 0.328 0.592
Br 2i 0.695 0.463 0.188
Cu has 6 Br at 2.32–2.66 Å; B has 4 Br at 1.96–1.98 Å; Pb has 8 Br at 2.88–3.44 Å.

VASP's OSZICAR for P1 at 13 GPa, and the stress from its OUTCAR, to which the script adds a correction for the finite basis (the Pulay stress):
       N       E                     dE             d eps       ncg     rms          rms(c)
DAV:   1     0.185618379585E+04    0.18562E+04   -0.75362E+04 32560   0.191E+03
DAV:   2     0.748124999802E+02   -0.17814E+04   -0.16532E+04 34584   0.566E+02
DAV:   3    -0.337317831466E+03   -0.41213E+03   -0.38921E+03 42608   0.291E+02
DAV:   4    -0.375933313613E+03   -0.38615E+02   -0.38040E+02 45088   0.107E+02
DAV:   5    -0.377458085539E+03   -0.15248E+01   -0.15149E+01 45944   0.220E+01
DAV:   6    -0.377525535423E+03   -0.67450E-01   -0.67280E-01 42744   0.459E+00    0.168E+01
DAV:   7    -0.338782386991E+03    0.38743E+02   -0.34235E+01 39584   0.611E+01    0.219E+01
DAV:   8    -0.339020599912E+03   -0.23821E+00   -0.51549E+00 43232   0.165E+01    0.159E+01
DAV:   9    -0.338616324017E+03    0.40428E+00   -0.12348E+00 40712   0.190E+01    0.708E+00
DAV:  10    -0.338527849327E+03    0.88475E-01   -0.13477E+00 46728   0.668E+00    0.352E+00
DAV:  11    -0.338466800910E+03    0.61048E-01   -0.36507E-01 47976   0.812E+00    0.146E+00
DAV:  12    -0.338489820134E+03   -0.23019E-01   -0.11957E-01 41816   0.272E+00    0.896E-01
DAV:  13    -0.338491643054E+03   -0.18229E-02   -0.27294E-02 48664   0.155E+00    0.566E-01
DAV:  14    -0.338492652632E+03   -0.10096E-02   -0.65630E-03 35528   0.499E-01    0.301E-01
DAV:  15    -0.338492140553E+03    0.51208E-03   -0.31352E-03 44632   0.550E-01    0.185E-01
DAV:  16    -0.338492486489E+03   -0.34594E-03   -0.12391E-03 41208   0.202E-01    0.767E-02
DAV:  17    -0.338492568574E+03   -0.82084E-04   -0.22967E-04 42912   0.115E-01    0.557E-02
DAV:  18    -0.338492615095E+03   -0.46522E-04   -0.12401E-04 43536   0.641E-02    0.342E-02
DAV:  19    -0.338492626223E+03   -0.11128E-04   -0.35343E-05 33448   0.410E-02    0.169E-02
DAV:  20    -0.338492626414E+03   -0.19055E-06   -0.12115E-05 19128   0.235E-02
   1 F= -.33849263E+03 E0= -.33848392E+03  d E =-.174152E-01  mag=     2.0000
  in kB     129.15071   129.90092   130.06447    -0.01690     0.04654    -0.00279
  external pressure =      129.71 kB  Pullay stress =        0.00 kB

P2 at 13 GPa, as DFT relaxed it:
C2; a 10.949, b 5.258, c 15.352, α 90.0, β 110.9, γ 90.0
Cu 4c 0.826 0.948 0.964
B 4c 0.182 0.548 0.363
Pb 4c 0.419 0.468 0.265
Br 4c 0.137 0.432 0.233
Br 4c 0.500 0.442 0.106
Br 4c 0.458 0.935 0.592
Br 4c 0.834 0.448 0.964
Br 4c 0.643 0.420 0.559
Br 4c 0.675 0.958 0.812
Br 4c 0.796 0.919 0.633
Cu has 6 Br at 2.33–2.63 Å; B has 4 Br at 1.97–1.98 Å; Pb has 7 Br at 2.87–3.26 Å.

VASP's OSZICAR for P2 at 13 GPa, and the stress from its OUTCAR, to which the script adds a correction for the finite basis (the Pulay stress):
       N       E                     dE             d eps       ncg     rms          rms(c)
DAV:   1     0.186769299716E+04    0.18677E+04   -0.75137E+04 32328   0.191E+03
DAV:   2     0.800620990385E+02   -0.17876E+04   -0.16585E+04 34408   0.567E+02
DAV:   3    -0.336176903142E+03   -0.41624E+03   -0.39272E+03 42440   0.292E+02
DAV:   4    -0.375837977813E+03   -0.39661E+02   -0.39076E+02 45032   0.109E+02
DAV:   5    -0.377406939843E+03   -0.15690E+01   -0.15591E+01 45936   0.225E+01
DAV:   6    -0.377476451811E+03   -0.69512E-01   -0.69343E-01 42696   0.466E+00    0.168E+01
DAV:   7    -0.338740575608E+03    0.38736E+02   -0.34128E+01 39504   0.612E+01    0.219E+01
DAV:   8    -0.338980874176E+03   -0.24030E+00   -0.51643E+00 42976   0.165E+01    0.159E+01
DAV:   9    -0.338576686672E+03    0.40419E+00   -0.12493E+00 40664   0.190E+01    0.708E+00
DAV:  10    -0.338489156709E+03    0.87530E-01   -0.13418E+00 46592   0.665E+00    0.349E+00
DAV:  11    -0.338428542125E+03    0.60615E-01   -0.36136E-01 47584   0.816E+00    0.143E+00
DAV:  12    -0.338451349584E+03   -0.22807E-01   -0.12123E-01 41488   0.268E+00    0.918E-01
DAV:  13    -0.338453687738E+03   -0.23382E-02   -0.26200E-02 48160   0.148E+00    0.613E-01
DAV:  14    -0.338454730066E+03   -0.10423E-02   -0.70956E-03 38640   0.513E-01    0.333E-01
DAV:  15    -0.338453856669E+03    0.87340E-03   -0.33329E-03 44224   0.579E-01    0.190E-01
DAV:  16    -0.338454181756E+03   -0.32509E-03   -0.13148E-03 43584   0.224E-01    0.926E-02
DAV:  17    -0.338454307272E+03   -0.12552E-03   -0.26408E-04 44624   0.128E-01    0.594E-02
DAV:  18    -0.338454368616E+03   -0.61344E-04   -0.17467E-04 40864   0.720E-02    0.374E-02
DAV:  19    -0.338454383771E+03   -0.15155E-04   -0.45902E-05 35008   0.458E-02    0.171E-02
DAV:  20    -0.338454384155E+03   -0.38346E-06   -0.15322E-05 22376   0.252E-02
   1 F= -.33845438E+03 E0= -.33844460E+03  d E =-.195752E-01  mag=     2.0000
  in kB     129.67406   128.65237   130.03693     0.00000     0.00000    -0.07728
  external pressure =      129.45 kB  Pullay stress =        0.00 kB

S3 at 13 GPa, as DFT relaxed it:
P-1; a 5.814, b 8.491, c 9.351, α 89.7, β 77.5, γ 70.0
Cu 2i 0.530 0.031 0.663
B 2i 0.322 0.528 0.743
Pb 2i 0.636 0.735 0.926
Br 2i 0.467 0.679 0.627
Br 2i 0.958 0.500 0.324
Br 2i 0.189 0.621 0.959
Br 2i 0.601 0.310 0.737
Br 2i 0.885 0.924 0.761
Br 2i 0.750 0.957 0.112
Br 2i 0.191 0.118 0.551
Cu has 5 Br at 2.33–2.66 Å; B has 4 Br at 1.95–2.06 Å; Pb has 9 Br at 2.77–3.24 Å.

VASP's OSZICAR for S3 at 13 GPa, and the stress from its OUTCAR, to which the script adds a correction for the finite basis (the Pulay stress):
       N       E                     dE             d eps       ncg     rms          rms(c)
DAV:   1     0.184588147610E+04    0.18459E+04   -0.75143E+04 11784   0.189E+03
DAV:   2     0.726801853003E+02   -0.17732E+04   -0.16459E+04 12392   0.563E+02
DAV:   3    -0.337316645398E+03   -0.41000E+03   -0.38784E+03 15416   0.289E+02
DAV:   4    -0.375390936045E+03   -0.38074E+02   -0.37492E+02 16208   0.106E+02
DAV:   5    -0.376906257314E+03   -0.15153E+01   -0.15054E+01 16464   0.218E+01
DAV:   6    -0.376974679565E+03   -0.68422E-01   -0.68248E-01 15432   0.464E+00    0.172E+01
DAV:   7    -0.338384604756E+03    0.38590E+02   -0.33747E+01 14296   0.630E+01    0.213E+01
DAV:   8    -0.338594703568E+03   -0.21010E+00   -0.50870E+00 15864   0.169E+01    0.148E+01
DAV:   9    -0.338245207720E+03    0.34950E+00   -0.11092E+00 14480   0.185E+01    0.588E+00
DAV:  10    -0.338212271065E+03    0.32937E-01   -0.12817E+00 16432   0.598E+00    0.295E+00
DAV:  11    -0.338192754073E+03    0.19517E-01   -0.27338E-01 16784   0.681E+00    0.117E+00
DAV:  12    -0.338202078296E+03   -0.93242E-02   -0.83882E-02 14344   0.192E+00    0.513E-01
DAV:  13    -0.338200996144E+03    0.10822E-02   -0.20250E-02 17704   0.147E+00    0.306E-01
DAV:  14    -0.338202720009E+03   -0.17239E-02   -0.49669E-03 14128   0.752E-01    0.166E-01
DAV:  15    -0.338202831981E+03   -0.11197E-03   -0.21634E-03 17576   0.378E-01    0.689E-02
DAV:  16    -0.338202929675E+03   -0.97695E-04   -0.39760E-04 13016   0.934E-02    0.404E-02
DAV:  17    -0.338202928908E+03    0.76688E-06   -0.50210E-05 12992   0.641E-02
   1 F= -.33820293E+03 E0= -.33820293E+03  d E =-.220373E-08  mag=     2.0001
  in kB     129.81800   129.69958   129.31305    -0.00282     0.06179    -0.13043
  external pressure =      129.61 kB  Pullay stress =        0.00 kB

CuBr2 at 13 GPa, as DFT relaxed it:
P-3m1; a 3.487, b 3.487, c 5.319, α 90.0, β 90.0, γ 120.0
Cu 1a 0.000 0.000 0.000
Br 2d 0.667 0.333 0.267
Cu has 6 Br at 2.46 Å.

VASP's OSZICAR for CuBr2 at 13 GPa, and the stress from its OUTCAR, to which the script adds a correction for the finite basis (the Pulay stress):
       N       E                     dE             d eps       ncg     rms          rms(c)
DAV:   1     0.168187433615E+03    0.16819E+03   -0.12818E+04 21216   0.106E+03
DAV:   2    -0.305537667716E+02   -0.19874E+03   -0.17900E+03 24398   0.252E+02
DAV:   3    -0.440312142694E+02   -0.13477E+02   -0.13255E+02 27484   0.767E+01
DAV:   4    -0.443372890337E+02   -0.30607E+00   -0.30570E+00 25880   0.118E+01
DAV:   5    -0.443449389805E+02   -0.76499E-02   -0.76477E-02 28372   0.182E+00
DAV:   6    -0.443453136539E+02   -0.37467E-03   -0.37466E-03 29954   0.370E-01    0.103E+01
DAV:   7    -0.373469829809E+02    0.69983E+01   -0.10510E+01 26330   0.501E+01    0.128E+01
DAV:   8    -0.373593577887E+02   -0.12375E-01   -0.60346E-01 28370   0.109E+01    0.894E+00
DAV:   9    -0.373474701356E+02    0.11888E-01   -0.34664E-01 26368   0.120E+01    0.265E+00
DAV:  10    -0.373330748712E+02    0.14395E-01   -0.41632E-02 32754   0.402E+00    0.725E-01
DAV:  11    -0.373377500034E+02   -0.46751E-02   -0.11449E-02 30584   0.126E+00    0.267E-01
DAV:  12    -0.373377610230E+02   -0.11020E-04   -0.25574E-03 30374   0.128E+00    0.185E-01
DAV:  13    -0.373378225133E+02   -0.61490E-04   -0.88930E-04 31484   0.490E-01    0.533E-02
DAV:  14    -0.373378700557E+02   -0.47542E-04   -0.15152E-04 32612   0.163E-01    0.229E-02
DAV:  15    -0.373378669771E+02    0.30786E-05   -0.19821E-05 30078   0.913E-02    0.931E-03
DAV:  16    -0.373378666979E+02    0.27917E-06   -0.50124E-06 25524   0.224E-02
   1 F= -.37337867E+02 E0= -.37333753E+02  d E =-.822736E-02  mag=     0.9996
  in kB     127.45692   127.65085   128.95860    -0.00000     0.00000     0.04893
  external pressure =      128.02 kB  Pullay stress =        0.00 kB

PbBr2 at 13 GPa, as DFT relaxed it:
Pnma; a 7.039, b 4.573, c 8.924, α 90.0, β 90.0, γ 90.0
Pb 4c 0.734 0.250 0.387
Br 4c 0.533 0.250 0.684
Br 4c 0.348 0.750 0.934
Pb has 9 Br at 2.90–3.35 Å.

VASP's OSZICAR for PbBr2 at 13 GPa, and the stress from its OUTCAR, to which the script adds a correction for the finite basis (the Pulay stress):
       N       E                     dE             d eps       ncg     rms          rms(c)
DAV:   1    -0.337142601799E+03   -0.33714E+03   -0.23632E+00  3480   0.121E+01    0.111E+00
DAV:   2    -0.337114995920E+03    0.27606E-01   -0.18975E-01  4608   0.376E+00    0.605E-01
DAV:   3    -0.337104269834E+03    0.10726E-01   -0.89675E-02  4248   0.174E+00    0.206E-01
DAV:   4    -0.337103566066E+03    0.70377E-03   -0.99536E-03  4192   0.613E-01    0.125E-01
DAV:   5    -0.337103787224E+03   -0.22116E-03   -0.11036E-03  4160   0.299E-01    0.248E-02
DAV:   6    -0.337103795800E+03   -0.85764E-05   -0.89717E-05  4304   0.812E-02    0.734E-03
DAV:   7    -0.337103795217E+03    0.58251E-06   -0.39490E-06  2040   0.356E-02
   1 F= -.33710380E+03 E0= -.33710380E+03  d E =-.162252E-87
  in kB     129.46152   129.18236   128.95012     0.00000     0.00000     0.00000
  external pressure =      129.20 kB  Pullay stress =        0.00 kB

BBr3 at 13 GPa, as DFT relaxed it:
P212121; a 4.643, b 6.661, c 9.890, α 90.0, β 90.0, γ 90.0
B 4a 0.760 0.877 0.913
Br 4a 0.477 0.614 0.578
Br 4a 0.507 0.622 0.915
Br 4a 0.985 0.853 0.751
B has 4 Br at 1.91–2.07 Å.

VASP's OSZICAR for BBr3 at 13 GPa, and the stress from its OUTCAR, to which the script adds a correction for the finite basis (the Pulay stress):
       N       E                     dE             d eps       ncg     rms          rms(c)
DAV:   1    -0.190560054088E+03   -0.19056E+03   -0.25970E+00  3032   0.883E+00    0.111E+00
DAV:   2    -0.190505241977E+03    0.54812E-01   -0.12450E-01  3080   0.186E+00    0.493E-01
DAV:   3    -0.190505985155E+03   -0.74318E-03   -0.47516E-02  3128   0.795E-01    0.202E-01
DAV:   4    -0.190506826726E+03   -0.84157E-03   -0.77622E-03  3064   0.421E-01    0.116E-01
DAV:   5    -0.190507058143E+03   -0.23142E-03   -0.92052E-04  3080   0.150E-01    0.340E-02
DAV:   6    -0.190507004598E+03    0.53544E-04   -0.11837E-04  3112   0.680E-02    0.164E-02
DAV:   7    -0.190506992487E+03    0.12111E-04   -0.63695E-05  3104   0.343E-02    0.600E-03
DAV:   8    -0.190506994478E+03   -0.19902E-05   -0.11191E-05  1976   0.169E-02
   1 F= -.19050699E+03 E0= -.19050699E+03  d E =-.358391E-22
  in kB     129.90840   129.42153   129.25304     0.00000     0.00000     0.00000
  external pressure =      129.53 kB  Pullay stress =        0.00 kB
